# The removal of one atom for S90: Li4Fe2SnBr14

Its self-consistent runs, the preliminary ones and those for corrections included. Energies and band edges depend on the cutoff and k-points, and different programs and functionals share no zero
| Program | Functional | Cutoff (eV) | Cell | Å³/atom | k-points | Energy (eV) | Pressure (GPa) | Largest force (eV/Å) |
| --- | --- | --- | --- | --- | --- | --- | --- | --- |
| VASP | r2scan+rvv10 (spin) | 600 | Li3Fe2Sn1Br14 | 40.568 | 5 | −267.22893 | −2.029 | 1.0017 |
| VASP | r2scan+rvv10 (spin) | 600 | Li3Fe2Sn1Br14 | 40.568 | 5 | −267.22893 | −2.031 | 1.0016 |
| VASP | r2scan+rvv10 (spin) | 600 | Li3Fe2Sn1Br14 | 28.223 | 5 | −268.74893 | 0.230 | 0.2740 |
| VASP | r2scan+rvv10 (spin) | 600 | Li3Fe2Sn1Br14 | 27.767 | 5 | −268.92358 | −0.009 | 0.0099 |
| VASP | r2scan+rvv10 (spin) | 600 | Li3Fe2Sn1Br14 | 32.508 | 5 | −268.17638 | −2.899 | 0.7077 |
| VASP | r2scan+rvv10 (spin) | 600 | Li3Fe2Sn1Br14 | 32.508 | 5 | −268.17638 | −2.897 | 0.7079 |
| VASP | r2scan+rvv10 (spin) | 600 | Li3Fe2Sn1Br14 | 27.690 | 5 | −269.06209 | 0.019 | 0.0179 |
| VASP | r2scan+rvv10 (spin) | 600 | Li3Fe2Sn1Br14 | 27.715 | 5 | −269.06233 | −0.011 | 0.0222 |
| VASP | r2scan+rvv10 (spin) | 600 | Li3Fe2Sn1Br14 | 27.711 | 5 | −269.06228 | 0.013 | 0.0102 |
| VASP | r2scan+rvv10 (spin) | 600 | Li3Fe2Sn1Br14 | 27.747 | 5 | −269.06198 | −0.017 | 0.0205 |
| VASP | r2scan+rvv10 (spin) | 600 | Li3Fe2Sn1Br14 | 27.717 | 5 | −269.06212 | −0.022 | 0.0190 |
| VASP | r2scan+rvv10 (spin) | 600 | Li3Fe2Sn1Br14 | 27.717 | 14 | −269.05768 | 0.023 | 0.0210 |
| VASP | r2scan+rvv10 (spin) | 600 | Li4Fe2Sn1Br14 | 27.011 | 5 | −277.29555 | 0.001 | 0.0104 |
| VASP | r2scan+rvv10 (spin) | 600 | Li4Fe2Sn1Br14 | 27.011 | 14 | −277.29702 | 0.006 | 0.0103 |
